# A search under pressure: RbXeF3

DFT here is VASP in r²SCAN+rVV10.

S31 at 10 GPa, as DFT relaxed it:
P21/c; a 11.434, b 4.235, c 6.792, α 90.0, β 102.1, γ 90.0
Rb 4e 0.599 0.246 0.542
Xe 4e 0.145 0.176 0.996
F 4e 0.057 0.957 0.348
F 4e 0.782 0.293 0.352
F 4e 0.604 0.752 0.288
Rb has 8 F at 2.64–2.88 Å; Xe has 2 F at 2.00–2.01 Å.

VASP's OSZICAR for S31 at 10 GPa, and the stress from its OUTCAR, to which the script adds a correction for the finite basis (the Pulay stress):
       N       E                     dE             d eps       ncg     rms          rms(c)
DAV:   1    -0.218671160504E+03   -0.21867E+03   -0.36941E+00  7136   0.167E+01    0.746E+00
DAV:   2    -0.218675128052E+03   -0.39675E-02   -0.54669E-01  7464   0.690E+00    0.857E+00
DAV:   3    -0.218764402885E+03   -0.89275E-01   -0.23239E-01  8464   0.238E+00    0.443E+01
DAV:   4    -0.218657188082E+03    0.10721E+00   -0.36787E-01  8488   0.345E+00    0.584E+00
DAV:   5    -0.218658057538E+03   -0.86946E-03   -0.78392E-02  8440   0.163E+00    0.525E-01
DAV:   6    -0.218657245200E+03    0.81234E-03   -0.13296E-02  9352   0.781E-01    0.350E+00
DAV:   7    -0.218657151119E+03    0.94081E-04   -0.29625E-03  8056   0.349E-01    0.303E+00
DAV:   8    -0.218656798936E+03    0.35218E-03   -0.59641E-04  8168   0.169E-01    0.171E+00
DAV:   9    -0.218656741788E+03    0.57148E-04   -0.25957E-04  8128   0.129E-01    0.118E+00
DAV:  10    -0.218656715805E+03    0.25983E-04   -0.18613E-04  8224   0.791E-02    0.222E-01
DAV:  11    -0.218656715611E+03    0.19407E-06   -0.19954E-05  5168   0.298E-02
   1 F= -.21865672E+03 E0= -.21865672E+03  d E =-.380309E-26
  in kB      98.02167    97.95562    98.14788     0.00000     0.00000    -0.05984
  external pressure =       98.04 kB  Pullay stress =        0.00 kB

S2 at 10 GPa, as DFT relaxed it:
Pmmn (origin choice 1); a 3.655, b 6.643, c 13.589, α 90.0, β 90.0, γ 90.0
Rb 2a 0.500 0.500 0.828
Rb 2b 0.500 0.000 0.957
Xe 2a 0.000 0.000 0.432
Xe 2a 0.500 0.500 0.280
F 4e 0.000 0.699 0.429
F 4e 0.500 0.802 0.293
F 4e 0.000 0.754 0.894
Rb has 6 or 8 F at 2.60–2.78 Å; Xe has 2 F at 2.00–2.01 Å.

VASP's OSZICAR for S2 at 10 GPa, and the stress from its OUTCAR, to which the script adds a correction for the finite basis (the Pulay stress):
       N       E                     dE             d eps       ncg     rms          rms(c)
DAV:   1    -0.219371052224E+03   -0.21937E+03   -0.41297E+00  7640   0.198E+01    0.101E+01
DAV:   2    -0.219265847907E+03    0.10520E+00   -0.14056E+00  7840   0.102E+01    0.286E+00
DAV:   3    -0.219191959080E+03    0.73889E-01   -0.15549E-01  8480   0.270E+00    0.525E+00
DAV:   4    -0.219157685604E+03    0.34273E-01   -0.60121E-02  7784   0.161E+00    0.397E+00
DAV:   5    -0.219146558115E+03    0.11127E-01   -0.23680E-02  8048   0.105E+00    0.282E+00
DAV:   6    -0.219140962190E+03    0.55959E-02   -0.65529E-03  8600   0.779E-01    0.892E-01
DAV:   7    -0.219140492099E+03    0.47009E-03   -0.53113E-03  7936   0.455E-01    0.232E-01
DAV:   8    -0.219140628606E+03   -0.13651E-03   -0.10594E-03  7960   0.260E-01    0.260E-01
DAV:   9    -0.219140497760E+03    0.13085E-03   -0.47679E-04  7560   0.194E-01    0.430E-02
DAV:  10    -0.219140514789E+03   -0.17029E-04   -0.18265E-04  7712   0.692E-02    0.734E-02
DAV:  11    -0.219140514718E+03    0.71033E-07   -0.21847E-05  5416   0.345E-02
   1 F= -.21914051E+03 E0= -.21914051E+03  d E =-.119568E-19
  in kB      97.45754    98.27053    97.98401     0.00000     0.00000     0.00000
  external pressure =       97.90 kB  Pullay stress =        0.00 kB

S43 at 10 GPa, as DFT relaxed it:
P21; a 10.173, b 4.247, c 11.214, α 90.0, β 94.9, γ 90.0
Rb 2a 0.673 0.174 0.102
Rb 2a 0.339 0.173 0.098
Rb 2a 0.996 0.647 0.901
Xe 2a 0.220 0.207 0.646
Xe 2a 0.446 0.719 0.350
Xe 2a 0.885 0.067 0.645
F 2a 0.624 0.849 0.564
F 2a 0.952 0.432 0.554
F 2a 0.525 0.103 0.281
F 2a 0.490 0.168 0.898
F 2a 0.843 0.655 0.104
F 2a 0.138 0.590 0.714
F 2a 0.189 0.185 0.281
F 2a 0.298 0.845 0.562
F 2a 0.823 0.161 0.896
Rb has 8 F at 2.63–2.88 Å; Xe has 2 F at 2.00–2.01 Å.

VASP's OSZICAR for S43 at 10 GPa, and the stress from its OUTCAR, to which the script adds a correction for the finite basis (the Pulay stress):
       N       E                     dE             d eps       ncg     rms          rms(c)
DAV:   1    -0.345971530085E+03   -0.34597E+03   -0.34252E+01  8344   0.673E+01    0.427E+01
DAV:   2    -0.358201015928E+03   -0.12229E+02   -0.15419E+02  7880   0.947E+01    0.366E+01
DAV:   3    -0.336055126688E+03    0.22146E+02   -0.49044E+01  7816   0.491E+01    0.190E+01
DAV:   4    -0.327716310383E+03    0.83388E+01   -0.39217E+01  7384   0.508E+01    0.413E+00
DAV:   5    -0.328145358629E+03   -0.42905E+00   -0.56640E+00  6600   0.109E+01    0.320E+00
DAV:   6    -0.328112541065E+03    0.32818E-01   -0.67570E-01  7768   0.468E+00    0.546E+00
DAV:   7    -0.328038155707E+03    0.74385E-01   -0.14921E-01  8424   0.235E+00    0.571E+00
DAV:   8    -0.328073272520E+03   -0.35117E-01   -0.70942E-02  7656   0.182E+00    0.941E+00
DAV:   9    -0.328182734583E+03   -0.10946E+00   -0.16381E-01  7312   0.261E+00    0.737E+00
DAV:  10    -0.327942067043E+03    0.24067E+00   -0.71120E-01  7568   0.620E+00    0.804E+00
DAV:  11    -0.327951770790E+03   -0.97037E-02   -0.96201E-02  7112   0.127E+00    0.133E+01
DAV:  12    -0.327959878340E+03   -0.81075E-02   -0.10412E-02  8944   0.462E-01    0.199E+01
DAV:  13    -0.327961411882E+03   -0.15335E-02   -0.15636E-03  8328   0.242E-01    0.205E+01
DAV:  14    -0.327943277605E+03    0.18134E-01   -0.28390E-02  8152   0.118E+00    0.149E+01
DAV:  15    -0.327939889679E+03    0.33879E-02   -0.16873E-02  7872   0.709E-01    0.114E+01
DAV:  16    -0.327939490771E+03    0.39891E-03   -0.19611E-03  8224   0.242E-01    0.999E+00
DAV:  17    -0.327938633434E+03    0.85734E-03   -0.11796E-03  9056   0.215E-01    0.781E+00
DAV:  18    -0.327937579523E+03    0.10539E-02   -0.16953E-03  8936   0.249E-01    0.537E+00
DAV:  19    -0.327937145085E+03    0.43444E-03   -0.25979E-03  8600   0.253E-01    0.237E+00
DAV:  20    -0.327937055011E+03    0.90074E-04   -0.50096E-04  8472   0.100E-01    0.153E+00
DAV:  21    -0.327936818000E+03    0.23701E-03   -0.37717E-04  8776   0.118E-01    0.468E-01
DAV:  22    -0.327936659474E+03    0.15853E-03   -0.35728E-04  7880   0.117E-01    0.172E-01
DAV:  23    -0.327936624312E+03    0.35162E-04   -0.36598E-04  7000   0.113E-01    0.188E-01
DAV:  24    -0.327936616468E+03    0.78442E-05   -0.22596E-05  4368   0.350E-02
   1 F= -.32793662E+03 E0= -.32793662E+03  d E =-.670158E-28
  in kB      98.44091    98.71161    98.34842     0.00000     0.00000    -0.04222
  external pressure =       98.50 kB  Pullay stress =        0.00 kB

XeF2 at 10 GPa, as DFT relaxed it:
I4/mmm; a 3.722, b 3.722, c 6.806, α 90.0, β 90.0, γ 90.0
Xe 2a 0.000 0.000 0.000
F 4e 0.000 0.000 0.706
Xe has 2 F at 2.00 Å.

VASP's OSZICAR for XeF2 at 10 GPa, and the stress from its OUTCAR, to which the script adds a correction for the finite basis (the Pulay stress):
       N       E                     dE             d eps       ncg     rms          rms(c)
DAV:   1    -0.306373289681E+02   -0.30637E+02   -0.44593E-01  2640   0.444E+00    0.572E-01
DAV:   2    -0.306327614533E+02    0.45675E-02   -0.30430E-02  3840   0.178E+00    0.212E-01
DAV:   3    -0.306328745021E+02   -0.11305E-03   -0.16190E-03  2848   0.276E-01    0.127E-01
DAV:   4    -0.306329290990E+02   -0.54597E-04   -0.37073E-04  3760   0.206E-01    0.292E-02
DAV:   5    -0.306329197895E+02    0.93095E-05   -0.13579E-04  3712   0.111E-01    0.117E-02
DAV:   6    -0.306329185595E+02    0.12300E-05   -0.11642E-05  3728   0.381E-02    0.157E-03
DAV:   7    -0.306329187223E+02   -0.16272E-06   -0.49821E-07  2144   0.549E-03
   1 F= -.30632919E+02 E0= -.30632919E+02  d E =-.164308E-15
  in kB      97.28733    97.28733    98.01500     0.00000     0.00000    -0.00000
  external pressure =       97.53 kB  Pullay stress =        0.00 kB

RbF at 10 GPa, as DFT relaxed it:
Pm-3m; a 3.173, b 3.173, c 3.173, α 90.0, β 90.0, γ 90.0
Rb 1b 0.500 0.500 0.500
F 1a 0.000 0.000 0.000
Rb has 8 F at 2.75 Å.

VASP's OSZICAR for RbF at 10 GPa, and the stress from its OUTCAR, to which the script adds a correction for the finite basis (the Pulay stress):
       N       E                     dE             d eps       ncg     rms          rms(c)
DAV:   1    -0.242863483939E+02   -0.24286E+02   -0.34020E-01  1424   0.285E+00    0.492E-01
DAV:   2    -0.242846025734E+02    0.17458E-02   -0.92756E-03  2096   0.631E-01    0.310E-01
DAV:   3    -0.242843176688E+02    0.28490E-03   -0.93231E-04  1792   0.130E-01    0.576E-01
DAV:   4    -0.242843120800E+02    0.55888E-05   -0.11260E-05  1632   0.158E-02    0.529E-01
DAV:   5    -0.242843826066E+02   -0.70527E-04   -0.17698E-04  1712   0.579E-02    0.115E-01
DAV:   6    -0.242843819106E+02    0.69600E-06   -0.98125E-06  1872   0.110E-02    0.180E-01
DAV:   7    -0.242843811834E+02    0.72721E-06   -0.36364E-06  1568   0.120E-02    0.180E-01
DAV:   8    -0.242843795371E+02    0.16463E-05   -0.16680E-06  1952   0.516E-03    0.675E-02
DAV:   9    -0.242843793216E+02    0.21558E-06   -0.11543E-07  1728   0.133E-03
   1 F= -.24284379E+02 E0= -.24284379E+02  d E =-.302576E-53
  in kB      97.70827    97.70827    97.70827    -0.00000    -0.00000    -0.00000
  external pressure =       97.71 kB  Pullay stress =        0.00 kB
